# Thermal expansion and heat capacity: SbWS4F, polymorph S7

The nominal charges in SbWS4F are Sb +3, W +6, S -2 and F -1.

Thermal expansion and heat capacity of polymorph S7, from harmonic phonons in the learned potential
| At 300 K | Value | Error bar | The bar covers |
| --- | --- | --- | --- |
| Volume expansion, first order (10⁻⁶/K) | 66.3 | ±11.4 | supercell, mesh and strain; the two theories |
| Volume expansion, quasi-harmonic over volume (10⁻⁶/K) | 77.2 | ±15.1 | the two theories; the fit's range |
| Grüneisen parameter, αBV/Cv | 0.73 | ±0.13 | supercell, mesh and strain; the two theories |
| Cp (J/(K mol of atoms)) | 21.91 | ±0.11 | supercell, mesh and strain; the expansion's bar |
| Vibrational entropy (J/(K mol of atoms)) | 29.15 | ±0.01 | supercell, mesh and strain |
| Static bulk modulus (GPa) | 18.1 | ±0.1 | supercell, mesh and strain |
| Bulk modulus, quasi-harmonic over volume (GPa) | 14.5 | ±1.3 | the fit's range |
| Cp (J/(g K)) | 0.339 | ±0.002 | supercell, mesh and strain; the expansion's bar |
| Debye temperature of the hot limit, from the mean square frequency (K) | 539 | not calculated | nothing |

Linear expansion of S7 at 300 K, to first order (10⁻⁶/K)
| Run | Along a | Along b | Along c | Least principal value | Middle | Greatest |
| --- | --- | --- | --- | --- | --- | --- |
| Main | 7.4 | 5.6 | 58.2 | −3.4 | 8.5 | 61.3 |
| Repeated with other settings | 7.4 | 6.0 | 59.8 | −0.7 | 8.3 | 62.0 |

Against temperature
| T (K) | Volume expansion, first order (10⁻⁶/K) | Volume expansion, quasi-harmonic over volume (10⁻⁶/K) | Cp, first order (J/(g K)) | Bulk modulus, quasi-harmonic over volume (GPa) |
| --- | --- | --- | --- | --- |
| 100 | 57.1 | 58.9 | 0.182 | 16.9 |
| 200 | 64.4 | 70.4 | 0.291 | 15.7 |
| 300 | 66.3 | 77.2 | 0.339 | 14.5 |
| 400 | 67.0 | 83.6 | 0.361 | 13.3 |

Sources of the error bar on the first-order volume expansion of S7, added in quadrature
| Source | Arithmetic | Change (10⁻⁶/K) |
| --- | --- | --- |
| supercell, mesh and strain | 69.58 − 66.29 | 3.29 |
| the two theories | 77.16 − 66.29 | 10.87 |

Limits and warnings
No bar covers anharmonicity beyond the quasi-harmonic level or the functional's error.
For F in S7 48% of the rms force isn't harmonic at 300 K, so that element's motion is rough from there.
No separate long-range electric term is added to the phonons, so the splitting of longitudinal from transverse optical modes is missing at Γ and rough near it.
Values above room temperature assume that the phase survives.

Wall time and hardware
The relaxation and the phonons at rest, under strain and at each volume, with their tests, in the learned potential, for S7 (42 atoms in the cell): 108 s on one H100 and 20 CPU cores, both shared with up to five other calculations.
